# A swap for S1: Zr2Si3Se9O

Its self-consistent runs, the preliminary ones and those for corrections included. Energies and band edges depend on the cutoff and k-points, and different programs and functionals share no zero. A gap that is reported also takes in k-points off these meshes
| Program | Functional | Cutoff (eV) | Cell | Å³/atom | k-points | Energy (eV) | Band edges on its mesh (eV) | Pressure (GPa) | Largest force (eV/Å) |
| --- | --- | --- | --- | --- | --- | --- | --- | --- | --- |
| Our DFT code | r2scan+rvv10 | 500 | Zr6Si9O3Se27 | 25.992 | 9 | −180530.74521 | 6.3276 6.9429 | −0.198 | 0.1197 |
| Our DFT code | r2scan+rvv10 | 500 | Zr6Si9O3Se27 | 25.937 | 9 | −180530.76153 | 6.3997 6.9446 | −0.000 | 0.0020 |
| Our DFT code | r2scan+rvv10 | 500 | Zr6Si9O3Se27 | 25.937 | 34 | −180530.76474 | 6.3991 6.9448 | −0.003 | 0.0041 |
| Our DFT code | r2scan+rvv10 | 500 | Zr6Si9O3Se27 | 25.937 | 16 | −180530.76612 | 6.3980 6.9647 | −0.004 | 0.0055 |
| Our DFT code | r2scan+rvv10 | 500 | Zr18Si27O9Se81 | 25.937 | 5 | −541590.16655 | 6.3994 6.8542 | −0.006 | 0.0073 |
| Our DFT code | r2scan+rvv10 (spin) | 500 | Zr18Si27O9Se81 | 25.937 | 5 | −541590.16655 | 6.3994 6.8541 | −0.006 | 0.0073 |
| Our DFT code | r2scan+rvv10 | 500 | Zr18Si27O9Se81 | 25.937 | 5 | −541589.89240 | 6.3571 6.8781 | −0.021 | 0.0207 |
| Our DFT code | r2scan+rvv10 (spin) | 500 | Zr18Si27O9Se81 | 25.937 | 5 | −541589.89240 | 6.3571 6.8781 | −0.021 | 0.0207 |
| Our DFT code | r2scan+rvv10 | 500 | Zr18Si27O9Se81 | 25.937 | 5 | −541589.95343 | 6.4083 6.8666 | −0.022 | 0.0165 |
| Our DFT code | r2scan+rvv10 (spin) | 500 | Zr18Si27O9Se81 | 25.937 | 5 | −541589.95343 | 6.4083 6.8666 | −0.022 | 0.0165 |
| Our DFT code | r2scan+rvv10 | 500 | Zr6Si9O3Se27 | 25.937 | 20 | −180530.76646 | 6.3986 6.9449 | −0.004 | 0.0059 |
| Our DFT code | r2scan+rvv10 | 500 | Zr6Si9O3Se27 | 25.937 | 14 | −180530.76135 | 6.3997 6.9446 |  |  |
| Our DFT code | r2scan+rvv10 | 500 | Zr6Si9O3Se27 | 25.937 | 14 | −180530.75723 | 6.3994 6.9643 | 0.002 | 0.0033 |
| Our DFT code | r2scan+rvv10 | 500 | Zr18Si27O9Se81 | 25.937 | 8 | −541590.19020 | 6.3985 6.8550 | −0.011 | 0.0122 |
| Our DFT code | r2scan+rvv10 | 500 | Zr18Si27O9Se81 | 25.937 | 5 | −541592.27158 | 6.3991 6.9645 | 0.005 | 0.0135 |
